# A pull to the peak of the stress for F1-1: K2Rb2AgHgAs6S18

Its self-consistent runs, the preliminary ones and those for corrections included. Energies and band edges depend on the program, functional, cutoff and k-points. A gap that is reported also takes in k-points off these meshes
| Program | Functional | Cutoff (eV) | Cell | Å³/atom | k-points | Energy (eV) | Band edges on its mesh (eV) | Pressure (GPa) | Largest force (eV/Å) |
| --- | --- | --- | --- | --- | --- | --- | --- | --- | --- |
| Our DFT code | r2scan+rvv10 | 500 | Rb4K4Ag2Hg2As12S36 | 26.702 | 6 | −153101.44653 | 4.6052 6.3643 | −0.000 | 0.0114 |
| Our DFT code | r2scan+rvv10 | 500 | Rb4K4Ag2Hg2As12S36 | 26.702 | 19 | −153101.44686 | 4.6073 6.3643 | −0.001 | 0.0117 |
| Our DFT code | r2scan+rvv10 | 500 | Rb4K4Ag2Hg2As12S36 | 26.818 | 8 | −153101.43895 | 4.5651 6.3449 | −0.060 | 0.0014 |
| Our DFT code | r2scan+rvv10 | 500 | Rb4K4Ag2Hg2As12S36 | 27.087 | 8 | −153101.42833 | 4.4660 6.2317 | −0.207 | 0.0017 |
| Our DFT code | r2scan+rvv10 | 500 | Rb4K4Ag2Hg2As12S36 | 27.087 | 8 | −153101.42617 | 4.4538 6.2641 | −0.204 | 0.0010 |
| Our DFT code | r2scan+rvv10 | 500 | Rb4K4Ag2Hg2As12S36 | 26.817 | 8 | −153101.43008 | 4.5701 6.3366 | −0.057 | 0.0010 |
| Our DFT code | r2scan+rvv10 | 500 | Rb4K4Ag2Hg2As12S36 | 26.817 | 8 | −153101.43173 | 4.5700 6.3491 | −0.064 | 0.0015 |
| Our DFT code | r2scan+rvv10 | 500 | Rb4K4Ag2Hg2As12S36 | 26.817 | 8 | −153101.43471 | 4.5650 6.3247 | −0.048 | 0.0011 |
| Our DFT code | r2scan+rvv10 | 500 | Rb4K4Ag2Hg2As12S36 | 26.800 | 8 | −153101.43935 | 4.5753 6.3430 | −0.050 | 0.0008 |
| Our DFT code | r2scan+rvv10 | 500 | Rb4K4Ag2Hg2As12S36 | 27.075 | 8 | −153101.33239 | 4.4989 6.2746 | −0.170 | 0.0021 |
| Our DFT code | r2scan+rvv10 | 500 | Rb4K4Ag2Hg2As12S36 | 27.110 | 8 | −153101.33374 | 4.4791 6.2726 | −0.186 | 0.0014 |
| Our DFT code | r2scan+rvv10 | 500 | Rb4K4Ag2Hg2As12S36 | 27.108 | 8 | −153101.33381 | 4.4793 6.2744 | −0.184 | 0.0009 |
| Our DFT code | r2scan+rvv10 | 500 | Rb4K4Ag2Hg2As12S36 | 27.481 | 8 | −153101.04386 | 4.3447 6.1461 | −0.290 | 0.0010 |
| Our DFT code | r2scan+rvv10 | 500 | Rb4K4Ag2Hg2As12S36 | 27.519 | 8 | −153101.06347 | 4.2989 6.1600 | −0.295 | 0.0009 |
| Our DFT code | r2scan+rvv10 | 500 | Rb4K4Ag2Hg2As12S36 | 27.422 | 8 | −153101.09493 | 4.3286 6.2620 | −0.223 | 0.0011 |
| Our DFT code | r2scan+rvv10 | 500 | Rb4K4Ag2Hg2As12S36 | 27.145 | 8 | −153100.99951 | 4.4780 6.3965 | −0.021 | 0.0008 |
| Our DFT code | r2scan+rvv10 | 500 | Rb4K4Ag2Hg2As12S36 | 27.366 | 8 | −153101.09872 | 4.3535 6.2809 | −0.192 | 0.0009 |
| Our DFT code | r2scan+rvv10 | 500 | Rb4K4Ag2Hg2As12S36 | 27.344 | 8 | −153101.09891 | 4.3627 6.2901 | −0.181 | 0.0008 |
| Our DFT code | r2scan+rvv10 | 500 | Rb4K4Ag2Hg2As12S36 | 26.957 | 8 | −153101.40116 | 4.5263 6.3111 | −0.123 | 0.0014 |
| Our DFT code | r2scan+rvv10 | 500 | Rb4K4Ag2Hg2As12S36 | 26.952 | 8 | −153101.40117 | 4.5286 6.3115 | −0.121 | 0.0015 |
| Our DFT code | r2scan+rvv10 | 500 | Rb4K4Ag2Hg2As12S36 | 27.241 | 8 | −153101.20385 | 4.4026 6.2501 | −0.192 | 0.0010 |
| Our DFT code | r2scan+rvv10 | 500 | Rb4K4Ag2Hg2As12S36 | 27.289 | 8 | −153101.20898 | 4.3901 6.2283 | −0.222 | 0.0021 |
| Our DFT code | r2scan+rvv10 | 500 | Rb4K4Ag2Hg2As12S36 | 27.311 | 8 | −153101.20950 | 4.3890 6.2154 | −0.237 | 0.0015 |
| Our DFT code | r2scan+rvv10 | 500 | Rb4K4Ag2Hg2As12S36 | 27.211 | 8 | −153101.27521 | 4.4365 6.2454 | −0.214 | 0.0011 |
| Our DFT code | r2scan+rvv10 | 500 | Rb4K4Ag2Hg2As12S36 | 27.210 | 8 | −153101.27530 | 4.4386 6.2454 | −0.214 | 0.0017 |
| Our DFT code | r2scan+rvv10 | 500 | Rb4K4Ag2Hg2As12S36 | 27.406 | 8 | −153101.13925 | 4.3424 6.1938 | −0.258 | 0.0020 |
| Our DFT code | r2scan+rvv10 | 500 | Rb4K4Ag2Hg2As12S36 | 27.391 | 8 | −153101.14018 | 4.3440 6.2037 | −0.248 | 0.0008 |
